# Thermal conductivity of the lattice: PtPb3Cl10, polymorph S7

The DFT runs are in VASP (r²SCAN+rVV10).

The nominal charges in PtPb3Cl10 are Pt +4, Pb +2 and Cl -1.

Thermal conductivity of the lattice of polymorph S7, from three-phonon and isotope scattering in the learned potential (phono3py, relaxation times, with the terms between branches)
| T (K) | Mean over directions (W/(m K)) | Share from coherence between branches |
| --- | --- | --- |
| 100 | 0.360 | 46% |
| 200 | 0.321 | 69% |
| 300 | 0.309 | 78% |
| 600 | 0.300 | 89% |
| 900 | 0.298 | 92% |

At 300 K, in W/(m K)
| Mean | Error bar | Along a | Along b | Along c | Mean with 30 nm grains |
| --- | --- | --- | --- | --- | --- |
| 0.309 | ±0.017 | 0.333 | 0.288 | 0.320 | 0.305 |

Sources of the error bar of S7, added in quadrature
| Source | Arithmetic | Change (W/(m K)) |
| --- | --- | --- |
| Mesh, carried on to an endless one | (0.309 − 0.305)/(∛(216/100) − 1) | 0.014 |
| Range of the constants | 0.296 − 0.305 | −0.009 |
| The potential against DFT, in the particle part | 0.068 × (1.00²/1.01^3.5 − 1) | −0.002 |
| The potential against DFT, in the coherence | 0.241 × (1/√1.01 − 1) | −0.001 |

Diffusivity κ/C and effusivity √(κC) of S7, from the mean conductivity and the harmonic heat capacity
| T (K) | κ (W/(m K)) | C (MJ/(m³ K)) | Diffusivity (mm²/s) | Effusivity (W √s/(m² K)) |
| --- | --- | --- | --- | --- |
| 100 | 0.360 | 1.12 | 0.322 | 630 |
| 300 | 0.309 | 1.56 | 0.198 | 690 |
| 600 | 0.300 | 1.63 | 0.184 | 700 |

The modes of S7 at 300 K, with medians weighted by the heat carried as particles
| Median frequency (THz) | Speed (km/s) | Lifetime (ps) | Mean free path (nm) |
| --- | --- | --- | --- |
| 0.8 | 0.84 | 1.00 | 0.85 |

Anharmonicity of S7
| T (K) | Width ÷ frequency, capped at 100%, mean by heat capacity | Heat capacity in overdamped modes | Anharmonic share of the rms force |
| --- | --- | --- | --- |
| 100 | 5.1% | 0.0% | 19% |
| 300 | 13.4% | 0.1% | 38% |
| 600 | 26.1% | 0.7% | 56% |

The potential's forces over r²SCAN+rVV10's, in a shaken cell of S7
| Part | Ratio | Rms miss |
| --- | --- | --- |
| Harmonic | 1.01 | 5% |
| Anharmonic | 1.00 | 4% |

Limits and warnings
The bar is the mean's alone, and covers the mesh and the range of the third-order constants, and the potential's difference from DFT. It doesn't cover the harmonic supercell's size, four-phonon scattering, the shift of frequencies with temperature or defects, which may matter more.
The formula for the coherence counts beating within one layer, chain or molecular unit as flow, even where no force joins that unit to the next. So it can overstate the conductivity across weak bonds, and with it the mean, which the bar doesn't cover.
In S7 the modes' widths at 300 K average 13% of their frequencies, counting none as over 100%, and modes wider than their frequency hold 0.1% of the heat capacity. The theory takes the widths to be small, so the value is far rougher than its bar.
With the force constants interpolated between the supercell's own wave vectors, S7 has imaginary modes down to 0.34i THz, which are left out of any sum that meets them. At q = (−1/12, −1/6, −1/6) in the conventional cell's reciprocal axes, interpolation gives 0.34i THz, and a supercell that holds that wave vector gives 0.38 THz. So that mode is an artefact of the interpolation. False softness tends to overstate the atoms' thermal motion, and makes other values that hang on the lowest modes less sure.
In S7 56% of the rms force at 600 K isn't harmonic, so its values at that temperature and above are rough.
For Pb in S7 60% of the rms force isn't harmonic at 300 K, so that element's motion is rough from there.
No separate long-range electric term is added to the phonons, so the splitting of longitudinal from transverse optical modes is missing at Γ and rough near it.
The values are for a perfect crystal, and assume that the phase survives at each temperature.

Wall time and hardware
The test of anharmonicity, the third-order constants and phono3py's three runs, in the learned potential, for S7 (28 atoms in the cell): 807 s on one H100 and 20 CPU cores, both shared with up to five other calculations.
Three self-consistent points with forces in r²SCAN+rVV10 (VASP, without symmetry), for S7 (28 atoms in the cell): 17 min on 60 CPU cores.


The terms between branches here have Lorentzian lines, which overstate the pairs of modes that lie far apart in frequency. A rough
  test took the modes as damped oscillators instead, with 16 wave vectors, a small supercell and the widths found before. At 300 K
  it lowers the mean conductivity of S7 by 8%, or 9% in the worst direction. So the values with Lorentzians are probably too high
  by about that much, which their bars don't cover.



Further known sources of error: the Lorentzian lines, which overstate the terms between branches.